# A molecule's splitting by DFT for F1-1: BaCaPb4Br2O5

Its self-consistent runs, the preliminary ones and those for corrections included. Energies and band edges depend on the cutoff and k-points, and different programs and functionals share no zero. A gap that is reported also takes in k-points off these meshes
| Program | Functional | Cutoff (eV) | Cell | Å³/atom | k-points | Energy (eV) | Band edges on its mesh (eV) | Pressure (GPa) | Largest force (eV/Å) |
| --- | --- | --- | --- | --- | --- | --- | --- | --- | --- |
| Our DFT code | r2scan | 500 | Ba4Ca4Pb16O20Br8 | 23.042 | 6 | −255635.60014 | 6.2750 9.2221 | 0.727 | 0.0762 |
| Our DFT code | r2scan | 500 | Ba4Ca4Pb16O20Br8 | 23.042 | 6 | −255635.60643 | 6.2835 9.2434 | 0.835 | 0.0013 |
| Our DFT code | r2scan | 500 | Ba4Ca4Pb16O20Br8 | 23.042 | 15 | −255635.60696 | 6.2737 9.2489 | 0.835 | 0.0015 |
| Our DFT code | r2scan | 500 | Pb16Br8O20Ba4Ca4 | 44.788 | 4 | −255635.08623 | 0.7289 3.9194 | 0.069 | 0.0088 |
| Our DFT code | r2scan | 500 | O1H2 | 650.000 | 1 | −600.36901 | −7.5530 −0.3188 | −0.000 | 0.0027 |
| Our DFT code | r2scan | 500 | Pb16Br8O21Ba4Ca4H2 | 42.345 | 4 | −256235.81719 | 0.7686 3.9604 | 0.098 | 0.1362 |
| Our DFT code | r2scan | 500 | Pb16Br8O21Ba4Ca4H2 | 42.345 | 4 | −256235.51778 | 0.7745 3.9577 | 0.102 | 0.2809 |
| Our DFT code | r2scan | 500 | Pb16Br8O21Ba4Ca4H2 | 42.345 | 4 | −256235.82139 | 0.7724 3.9643 | 0.105 | 0.1303 |
| Our DFT code | r2scan | 500 | Pb16Br8O21Ba4Ca4H2 | 42.345 | 4 | −256235.85075 | 0.7624 3.9502 | 0.112 | 0.3625 |
| Our DFT code | r2scan | 500 | Pb16Br8O21Ba4Ca4H2 | 42.345 | 4 | −256235.53310 | 0.8576 4.0375 | 0.061 | 0.1967 |
| Our DFT code | r2scan | 500 | Pb16Br8O21Ba4Ca4H2 | 42.345 | 4 | −256235.60427 | 0.8596 4.0504 | 0.040 | 0.0958 |
| Our DFT code | r2scan | 500 | Pb16Br8O21Ba4Ca4H2 | 42.345 | 4 | −256235.67328 | 0.8564 4.0417 | 0.051 | 0.2079 |
| Our DFT code | r2scan | 500 | Pb16Br8O21Ba4Ca4H2 | 42.345 | 4 | −256235.71722 | 0.8738 4.0507 | 0.072 | 0.1224 |
| Our DFT code | r2scan | 500 | Pb16Br8O21Ba4Ca4H2 | 42.345 | 4 | −256235.69264 | 0.8433 4.0083 | 0.086 | 0.9591 |
| Our DFT code | r2scan | 500 | Pb16Br8O21Ba4Ca4H2 | 42.345 | 4 | −256235.77288 | 0.7510 3.9358 | 0.054 | 0.4012 |
| Our DFT code | r2scan | 500 | Pb16Br8O21Ba4Ca4H2 | 42.345 | 4 | −256235.86484 | 0.7198 3.9108 | 0.081 | 0.9359 |
| Our DFT code | r2scan | 500 | Pb16Br8O21Ba4Ca4H2 | 42.345 | 4 | −256235.89890 | 0.7757 3.9665 | 0.123 | 0.1254 |
| Our DFT code | r2scan | 500 | Pb16Br8O21Ba4Ca4H2 | 42.345 | 4 | −256235.83202 | 0.8389 4.0324 | 0.102 | 0.2561 |
| Our DFT code | r2scan | 500 | Pb16Br8O21Ba4Ca4H2 | 42.345 | 4 | −256235.77516 | 0.8238 4.0148 | 0.082 | 0.1212 |
| Our DFT code | r2scan | 500 | Pb16Br8O21Ba4Ca4H2 | 42.345 | 4 | −256235.71204 | 0.7996 3.9922 | 0.090 | 0.2160 |
| Our DFT code | r2scan | 500 | Pb16Br8O21Ba4Ca4H2 | 42.345 | 4 | −256235.49681 | 0.7886 3.9613 | 0.115 | 0.5159 |
| Our DFT code | r2scan | 500 | Pb16Br8O21Ba4Ca4H2 | 42.345 | 4 | −256235.15090 | 0.7861 3.9198 | 0.188 | 1.1115 |
| Our DFT code | r2scan | 500 | Pb16Br8O21Ba4Ca4H2 | 42.345 | 4 | −256235.31016 | 0.8337 3.8784 | 0.191 | 1.0816 |
| Our DFT code | r2scan | 500 | Pb16Br8O21Ba4Ca4H2 | 42.345 | 4 | −256235.04042 | 0.8387 3.9513 | 0.119 | 1.4339 |
| Our DFT code | r2scan | 500 | Pb16Br8O21Ba4Ca4H2 | 42.345 | 4 | −256235.17307 | 0.8269 3.9461 | 0.130 | 0.7024 |
| Our DFT code | r2scan | 500 | Pb16Br8O21Ba4Ca4H2 | 42.345 | 4 | −256235.09192 | 0.8061 3.9240 | 0.208 | 2.2382 |
| Our DFT code | r2scan | 500 | Pb16Br8O21Ba4Ca4H2 | 42.345 | 4 | −256235.20757 | 0.8150 3.9404 | 0.158 | 0.7518 |
| Our DFT code | r2scan | 500 | Pb16Br8O21Ba4Ca4H2 | 42.345 | 4 | −256235.25321 | 0.8400 3.9449 | 0.141 | 0.8350 |
| Our DFT code | r2scan | 500 | Pb16Br8O21Ba4Ca4H2 | 42.345 | 4 | −256235.29954 | 0.8692 3.9440 | 0.116 | 0.9901 |
| Our DFT code | r2scan | 500 | Pb16Br8O21Ba4Ca4H2 | 42.345 | 4 | −256235.39651 | 0.8821 3.9419 | 0.110 | 0.6181 |
| Our DFT code | r2scan | 500 | Pb16Br8O21Ba4Ca4H2 | 42.345 | 4 | −256235.27080 | 0.9170 3.9427 | 0.203 | 4.4070 |
| Our DFT code | r2scan | 500 | Pb16Br8O21Ba4Ca4H2 | 42.345 | 4 | −256235.42476 | 0.8977 3.9425 | 0.119 | 0.3662 |
| Our DFT code | r2scan | 500 | Pb16Br8O21Ba4Ca4H2 | 42.345 | 4 | −256235.41150 | 0.9380 3.9439 | 0.106 | 1.2017 |
| Our DFT code | r2scan | 500 | Pb16Br8O21Ba4Ca4H2 | 42.345 | 4 | −256235.43392 | 0.8941 3.9298 | 0.114 | 0.2807 |
| Our DFT code | r2scan | 500 | Pb16Br8O21Ba4Ca4H2 | 42.345 | 4 | −256235.43443 | 0.9064 3.9375 | 0.121 | 0.2249 |
| Our DFT code | r2scan | 500 | Pb16Br8O21Ba4Ca4H2 | 42.345 | 4 | −256235.42680 | 0.8903 3.9325 | 0.113 | 0.2394 |
| Our DFT code | r2scan | 500 | Pb16Br8O21Ba4Ca4H2 | 42.345 | 4 | −256235.42526 | 0.8776 3.9179 | 0.107 | 0.1856 |
| Our DFT code | r2scan | 500 | Pb16Br8O21Ba4Ca4H2 | 42.345 | 4 | −256235.42023 | 0.8723 3.9126 | 0.109 | 0.1954 |
| Our DFT code | r2scan | 500 | Pb16Br8O21Ba4Ca4H2 | 42.345 | 4 | −256235.41152 | 0.8622 3.9072 | 0.107 | 0.2343 |
| Our DFT code | r2scan | 500 | Pb16Br8O21Ba4Ca4H2 | 42.345 | 4 | −256235.40823 | 0.8703 3.9041 | 0.126 | 0.2912 |
| Our DFT code | r2scan | 500 | Pb16Br8O21Ba4Ca4H2 | 42.345 | 4 | −256235.40736 | 0.8555 3.8981 | 0.118 | 0.2180 |
| Our DFT code | r2scan | 500 | Pb16Br8O21Ba4Ca4H2 | 42.345 | 4 | −256235.40278 | 0.8406 3.8926 | 0.120 | 0.2278 |
| Our DFT code | r2scan | 500 | Pb16Br8O21Ba4Ca4H2 | 42.345 | 4 | −256235.39815 | 0.8403 3.8846 | 0.128 | 0.2323 |
| Our DFT code | r2scan | 500 | Pb16Br8O21Ba4Ca4H2 | 42.345 | 4 | −256235.38939 | 0.8157 3.8740 | 0.127 | 0.2356 |
| Our DFT code | r2scan | 500 | Pb16Br8O21Ba4Ca4H2 | 42.345 | 4 | −256235.55071 | 0.8510 4.0277 | 0.059 | 0.1823 |
| Our DFT code | r2scan | 500 | Pb16Br8O21Ba4Ca4H2 | 42.345 | 4 | −256235.58659 | 0.8545 4.0470 | 0.038 | 0.0833 |
| Our DFT code | r2scan | 500 | Pb16Br8O21Ba4Ca4H2 | 42.345 | 4 | −256235.62542 | 0.8565 4.0468 | 0.037 | 0.0903 |
| Our DFT code | r2scan | 500 | Pb16Br8O21Ba4Ca4H2 | 42.345 | 4 | −256235.66510 | 0.8558 4.0429 | 0.039 | 0.0841 |
| Our DFT code | r2scan | 500 | Pb16Br8O21Ba4Ca4H2 | 42.345 | 4 | −256235.69573 | 0.8646 4.0482 | 0.050 | 0.1023 |
| Our DFT code | r2scan | 500 | Pb16Br8O21Ba4Ca4H2 | 42.345 | 4 | −256235.71622 | 0.8746 4.0529 | 0.062 | 0.0961 |
| Our DFT code | r2scan | 500 | Pb16Br8O21Ba4Ca4H2 | 42.345 | 4 | −256235.71426 | 0.8693 4.0379 | 0.072 | 0.0990 |
| Our DFT code | r2scan | 500 | Pb16Br8O21Ba4Ca4H2 | 42.345 | 4 | −256235.69725 | 0.8235 3.9911 | 0.065 | 0.0712 |
| Our DFT code | r2scan | 500 | Pb16Br8O21Ba4Ca4H2 | 42.345 | 4 | −256235.73238 | 0.7664 3.9415 | 0.050 | 0.2677 |
| Our DFT code | r2scan | 500 | Pb16Br8O21Ba4Ca4H2 | 42.345 | 4 | −256235.79465 | 0.7287 3.9181 | 0.036 | 0.3458 |
| Our DFT code | r2scan | 500 | Pb16Br8O21Ba4Ca4H2 | 42.345 | 4 | −256235.84856 | 0.7101 3.8989 | 0.051 | 0.1220 |
| Our DFT code | r2scan | 500 | Pb16Br8O21Ba4Ca4H2 | 42.345 | 4 | −256235.87067 | 0.7153 3.9059 | 0.066 | 0.0966 |
| Our DFT code | r2scan | 500 | Pb16Br8O21Ba4Ca4H2 | 42.345 | 4 | −256235.88533 | 0.7425 3.9348 | 0.083 | 0.1157 |
| Our DFT code | r2scan | 500 | Pb16Br8O21Ba4Ca4H2 | 42.345 | 4 | −256235.89960 | 0.7735 3.9647 | 0.117 | 0.1249 |
| Our DFT code | r2scan | 500 | Pb16Br8O21Ba4Ca4H2 | 42.345 | 4 | −256235.89948 | 0.7729 3.9640 | 0.117 | 0.1250 |
| Our DFT code | r2scan | 500 | Pb16Br8O21Ba4Ca4H2 | 42.345 | 4 | −256235.75219 | 0.8306 4.0181 | 0.113 | 0.1320 |
| Our DFT code | r2scan | 500 | Pb16Br8O21Ba4Ca4H2 | 42.345 | 4 | −256235.73629 | 0.7923 3.9563 | 0.136 | 0.1437 |
| Our DFT code | r2scan | 500 | Pb16Br8O21Ba4Ca4H2 | 42.345 | 4 | −256235.74504 | 0.7596 3.9422 | 0.112 | 0.1709 |
| Our DFT code | r2scan | 500 | Pb16Br8O21Ba4Ca4H2 | 42.345 | 4 | −256235.71028 | 0.8078 3.9679 | 0.139 | 0.1540 |
| Our DFT code | r2scan | 500 | Pb16Br8O21Ba4Ca4H2 | 42.345 | 4 | −256235.90181 | 0.7742 3.9647 | 0.117 | 0.1108 |
| Our DFT code | r2scan | 500 | Pb16Br8O21Ba4Ca4H2 | 42.345 | 4 | −256235.90232 | 0.7686 3.9592 | 0.111 | 0.1088 |
| Our DFT code | r2scan | 500 | Pb16Br8O21Ba4Ca4H2 | 42.345 | 4 | −256235.99748 | 0.7847 3.9762 | 0.140 | 0.1743 |
| Our DFT code | r2scan | 500 | Pb16Br8O21Ba4Ca4H2 | 42.345 | 6 | −256235.82343 | 0.8007 3.9728 | 0.105 | 0.1304 |
| Our DFT code | r2scan | 500 | Pb16Br8O20Ba4Ca4 | 44.788 | 6 | −255635.08855 | 0.7589 3.9274 | 0.069 | 0.0088 |
| Our DFT code | r2scan | 500 | Pb16Br8O20Ba4Ca4 | 44.788 | 4 | −255635.08609 | 0.7298 3.9202 | 0.073 | 0.0177 |
| Our DFT code | r2scan | 500 | Pb16Br8O21Ba4Ca4H2 | 42.345 | 6 | −256235.90448 | 0.7990 3.9681 | 0.111 | 0.1089 |
| Our DFT code | r2scan | 500 | Pb16Br8O21Ba4Ca4H2 | 42.345 | 6 | −256235.99947 | 0.8134 3.9846 | 0.139 | 0.1745 |

Further known sources of error: the slab's atoms that were held still.
